# A search for the first reaction for S4: CuBPbBr7

Its self-consistent runs, the preliminary ones and those for corrections included. Energies and band edges depend on the program, functional, cutoff and k-points
| Program | Functional | Cutoff (eV) | Cell | Å³/atom | k-points | Energy (eV) | Pressure (GPa) | Largest force (eV/Å) |
| --- | --- | --- | --- | --- | --- | --- | --- | --- |
| VASP | r2scan+rvv10 (spin) | 500 | B2Br6 | 32.005 | 6 | −97.48827 |  | 0.0225 |
| VASP | r2scan+rvv10 | 600 | B2Br6 | 29.882 | 6 | −97.52401 | 0.000 | 0.0007 |
| VASP | r2scan+rvv10 | 600 | B2Br6 | 29.882 | 15 | −97.52440 | 0.015 | 0.0006 |
| VASP | r2scan+rvv10 (spin) | 500 | Cu1Br2 | 26.132 | 21 | −37.89992 |  | 0.0207 |
| VASP | r2scan+rvv10 (spin) | 600 | Cu1Br2 | 25.217 | 21 | −37.93072 | −0.018 | 0.0063 |
| VASP | r2scan+rvv10 (spin) | 600 | Cu1Br2 | 25.121 | 21 | −37.93105 | 0.012 | 0.0013 |
| VASP | r2scan+rvv10 (spin) | 600 | Cu1Br2 | 25.121 | 117 | −37.93084 | 0.037 | 0.0017 |
| VASP | r2scan+rvv10 | 500 | Cu1Br2 | 25.121 | 36 | −37.80992 |  | 0.0083 |
| VASP | r2scan+rvv10 (spin) | 500 | Cu1Br2 | 25.121 | 36 | −37.93491 |  | 0.0014 |
| VASP | r2scan+rvv10 (spin) | 500 | Cu2Br4 | 25.121 | 34 | −75.84621 |  | 0.0132 |
| VASP | r2scan+rvv10 (spin) | 500 | Cu1Br2 | 25.121 | 41 | −37.93496 |  | 0.0012 |
| VASP | r2scan+rvv10 (spin) | 500 | Cu2Br4 | 25.121 | 21 | −75.87162 |  | 0.0099 |
| VASP | r2scan+rvv10 (spin) | 500 | Cu2Br4 | 25.121 | 28 | −75.88803 |  | 0.0115 |
| VASP | r2scan+rvv10 (spin) | 500 | Cu1Br2 | 25.121 | 50 | −37.93508 |  | 0.0010 |
| VASP | r2scan+rvv10 (spin) | 500 | Cu2Br4 | 25.121 | 37 | −75.85666 |  | 0.0205 |
| VASP | r2scan+rvv10 (spin) | 500 | Cu1Br2 | 25.121 | 46 | −37.93512 |  | 0.0007 |
| VASP | r2scan+rvv10 (spin) | 600 | Cu2Br4 | 25.121 | 50 | −75.88122 | −0.039 | 0.0109 |
| VASP | r2scan+rvv10 (spin) | 500 | Cu1Br2 | 26.132 | 57 | −37.90015 |  | 0.0210 |
| VASP | r2scan+rvv10 (spin) | 500 | Cu2Br4 | 26.132 | 34 | −75.85753 |  | 0.0291 |
| VASP | r2scan+rvv10 (spin) | 500 | Cu1Br2 | 26.132 | 60 | −37.90014 |  | 0.0207 |
| VASP | r2scan+rvv10 (spin) | 600 | Cu2Br4 | 24.938 | 13 | −75.88659 | −0.019 | 0.0042 |
| VASP | r2scan+rvv10 (spin) | 600 | Cu2Br4 | 24.889 | 17 | −75.88864 | 0.011 | 0.0015 |
| VASP | r2scan+rvv10 (spin) | 600 | Cu2Br4 | 24.889 | 43 | −75.88855 | 0.021 | 0.0007 |
| VASP | r2scan+rvv10 (spin) | 500 | Pb4Br8 | 31.817 | 8 | −339.42451 |  | 0.0451 |
| VASP | r2scan+rvv10 | 600 | Pb4Br8 | 30.312 | 6 | −339.47095 | 0.033 | 0.0109 |
| VASP | r2scan+rvv10 | 600 | Pb4Br8 | 30.312 | 18 | −339.50761 | −0.004 | 0.0193 |
| VASP | r2scan+rvv10 (spin) | 500 | Mg4O8 | 9.434 | 8 | −85.56784 |  | 0.1088 |
| VASP | r2scan+rvv10 | 600 | Mg4O8 | 9.289 | 6 | −85.58660 | 0.085 | 0.0065 |
| VASP | r2scan+rvv10 | 600 | Mg4O8 | 9.289 | 22 | −85.58614 | 0.089 | 0.0067 |
| VASP | r2scan+rvv10 (spin) | 500 | Mg1O1 | 9.263 | 16 | −15.89598 |  | 0.0000 |
| VASP | r2scan+rvv10 | 600 | Mg1O1 | 9.173 | 16 | −15.89379 | 0.041 | 0.0000 |
| VASP | r2scan+rvv10 | 600 | Mg1O1 | 9.173 | 47 | −15.89402 | 0.042 | 0.0000 |
| VASP | r2scan+rvv10 (spin) | 500 | Mg12O12 | 9.341 | 7 | −189.66485 |  | 0.0317 |
| VASP | r2scan+rvv10 | 600 | Mg12O12 | 9.227 | 6 | −189.64492 | 0.024 | 0.0032 |
| VASP | r2scan+rvv10 | 600 | Mg12O12 | 9.227 | 14 | −189.64770 | 0.016 | 0.0028 |
| VASP | r2scan+rvv10 (spin) | 500 | Mg8O8 | 9.372 | 8 | −126.07959 |  | 0.0653 |
| VASP | r2scan+rvv10 | 600 | Mg8O8 | 9.251 | 8 | −126.07333 | 0.035 | 0.0068 |
| VASP | r2scan+rvv10 | 600 | Mg8O8 | 9.251 | 21 | −126.07379 | 0.041 | 0.0067 |
| VASP | r2scan+rvv10 (spin) | 500 | B6O9 | 9.215 | 12 | −134.32141 |  | 0.0608 |
| VASP | r2scan+rvv10 | 600 | B6O9 | 8.861 | 7 | −134.36670 | −0.094 | 0.0182 |
| VASP | r2scan+rvv10 | 600 | B6O9 | 8.861 | 28 | −134.36687 | −0.130 | 0.0183 |
| VASP | r2scan+rvv10 (spin) | 500 | Mg1Br2 | 27.920 | 12 | −35.28991 |  | 0.0003 |
| VASP | r2scan+rvv10 | 600 | Mg1Br2 | 26.528 | 9 | −35.29247 | −0.004 | 0.0008 |
| VASP | r2scan+rvv10 | 600 | Mg1Br2 | 26.528 | 38 | −35.30372 | −0.064 | 0.0058 |
